# Thermoelectric transport: Mg5Zn4O2F14, polymorph S87

The nominal charges in Mg5Zn4O2F14 are Mg +2, Zn +2, O -2 and F -1.

Seebeck coefficient from the bands alone at 300 K, by net doping, for S87 with a gap of 6.72 eV, in μV/K (VASP, r²SCAN without spin–orbit coupling; BoltzTraP2; ± is the largest change with a tenth of the k-points left out)
| State | Carriers | 10¹⁸ per cm³ | 10¹⁹ | 10²⁰ | 10¹⁹, with the rate following the density of states |
| --- | --- | --- | --- | --- | --- |
| S87 | holes | +527 | +329 ± 1 | +133 | +319 |
| S87 | electrons | −442 | −244 ± 1 | −64 | −240 |

No power factor or zT
Neither is given for holes and electrons, since their scattering wasn't calculated.
